# HSE06 under pressure for S1: CaAlSClO

Its self-consistent runs, the preliminary ones and those for corrections included. Energies and band edges depend on the cutoff and k-points, and different programs and functionals share no zero. A gap that is reported also takes in k-points off these meshes
| Program | Functional | Cutoff (eV) | Cell | Å³/atom | k-points | Energy (eV) | Band edges on its mesh (eV) | Pressure (GPa) | Largest force (eV/Å) |
| --- | --- | --- | --- | --- | --- | --- | --- | --- | --- |
| Our DFT code | r2scan+rvv10 | 500 | Ca4Al4O4S4Cl4 | 22.484 | 30 | −19710.02003 | 2.6326 7.0990 | 0.078 | 0.0003 |
| Our DFT code | r2scan+rvv10 | 500 | Ca4Al4O4S4Cl4 | 22.710 | 30 | −19710.01230 | 2.5610 6.9825 | −0.311 | 0.0016 |
| Our DFT code | r2scan+rvv10 | 500 | Ca4Al4O4S4Cl4 | 22.710 | 30 | −19710.01281 | 2.5575 6.9999 | −0.296 | 0.0013 |
| Our DFT code | r2scan+rvv10 | 500 | Ca4Al4O4S4Cl4 | 22.710 | 30 | −19710.00548 | 2.5647 6.9537 | −0.480 | 0.0013 |
| Our DFT code | r2scan+rvv10 | 500 | Ca4Al4O4S4Cl4 | 22.484 | 30 | −19710.01549 | 2.6233 7.1013 | 0.006 | 0.0009 |
| Our DFT code | r2scan+rvv10 | 500 | Ca4Al4O4S4Cl4 | 22.039 | 30 | −19709.99320 | 2.7781 7.3273 | 0.908 | 0.0013 |
| Our DFT code | r2scan+rvv10 | 500 | Ca4Al4O4S4Cl4 | 22.938 | 30 | −19710.00168 | 2.4935 6.8724 | −0.710 | 0.0024 |
| Our DFT code | hse06 | 500 | Ca4Al4O4S4Cl4 | 22.484 | 6 | −19659.80879 | 2.1683 7.3513 |  |  |
| Our DFT code | r2scan+rvv10 | 500 | Ca4Al4O4S4Cl4 | 22.039 | 11 | −19709.99295 | 2.7749 7.3274 |  |  |
| Our DFT code | r2scan+rvv10 | 500 | Ca4Al4O4S4Cl4 | 22.484 | 11 | −19710.01981 | 2.6330 7.0990 |  |  |
| Our DFT code | r2scan+rvv10 | 500 | Ca4Al4O4S4Cl4 | 22.938 | 11 | −19710.00146 | 2.4968 6.8725 |  |  |
| Our DFT code | hse06 | 500 | Ca4Al4O4S4Cl4 | 22.039 | 6 | −19659.72371 | 2.3163 7.5812 |  |  |
| Our DFT code | hse06 | 500 | Ca4Al4O4S4Cl4 | 22.484 | 6 | −19659.80920 | 2.1676 7.3505 |  |  |
| Our DFT code | hse06 | 500 | Ca4Al4O4S4Cl4 | 22.938 | 6 | −19659.84891 | 2.0307 7.1221 |  |  |
